# Phonons of TiHgO3 in DFT: Sr5Ti9Hg3PbO27

Calculated with VASP (r²SCAN+rVV10) and phonopy.

## The displacements

| Run | Atom | Displacement (Å) | Energy above the undisplaced cell (meV) | Restoring force over displacement (eV/Å²) | Electronic steps |
| --- | --- | --- | --- | --- | --- |
| 1 | O 1 | 0.0088 −0.0126 0.0128 | 3.27 | 16.479 | 11 |
| 2 | O 1 | 0.0158 0.0022 −0.0121 | 1.60 | 8.095 | 11 |
| 3 | O 1 | 0.0072 0.0186 0.0000 | 1.32 | 6.701 | 11 |
| 4 | O 9 | 0.0088 −0.0126 0.0128 | 1.74 | 8.983 | 11 |
| 5 | O 9 | 0.0158 0.0022 −0.0121 | 3.38 | 17.132 | 11 |
| 6 | O 9 | 0.0072 0.0186 0.0000 | 2.00 | 10.624 | 11 |
| 7 | O 17 | 0.0088 −0.0126 0.0128 | 2.92 | 14.752 | 11 |
| 8 | O 17 | 0.0158 0.0022 −0.0121 | 1.26 | 6.326 | 11 |
| 9 | O 17 | 0.0072 0.0186 0.0000 | 2.78 | 14.288 | 11 |
| 10 | Ti 49 | 0.0088 −0.0126 0.0128 | 3.89 | 19.374 | 11 |
| 11 | Ti 49 | 0.0158 0.0022 −0.0121 | 4.16 | 20.786 | 11 |
| 12 | Ti 49 | 0.0072 0.0186 0.0000 | 3.65 | 18.387 | 11 |
| 13 | Hg 65 | 0.0088 −0.0126 0.0128 | 3.21 | 15.854 | 11 |
| 14 | Hg 65 | 0.0158 0.0022 −0.0121 | 0.64 | 4.348 | 11 |
| 15 | Hg 65 | 0.0072 0.0186 0.0000 | 1.90 | 10.424 | 11 |
| 16 | O 1 | −0.0088 0.0126 −0.0128 | 3.24 | 16.676 | 11 |
| 17 | O 1 | −0.0158 −0.0022 0.0121 | 1.48 | 7.924 | 11 |
| 18 | O 1 | −0.0072 −0.0186 −0.0000 | 1.28 | 6.909 | 11 |
| 19 | O 9 | −0.0088 0.0126 −0.0128 | 1.74 | 9.029 | 11 |
| 20 | O 9 | −0.0158 −0.0022 0.0121 | 3.39 | 17.337 | 11 |
| 21 | O 9 | −0.0072 −0.0186 −0.0000 | 2.19 | 10.936 | 11 |
| 22 | O 17 | −0.0088 0.0126 −0.0128 | 2.83 | 14.576 | 11 |
| 23 | O 17 | −0.0158 −0.0022 0.0121 | 1.16 | 6.339 | 11 |
| 24 | O 17 | −0.0072 −0.0186 −0.0000 | 2.67 | 13.593 | 11 |
| 25 | Ti 49 | −0.0088 0.0126 −0.0128 | 3.84 | 19.861 | 11 |
| 26 | Ti 49 | −0.0158 −0.0022 0.0121 | 4.00 | 20.582 | 11 |
| 27 | Ti 49 | −0.0072 −0.0186 −0.0000 | 3.62 | 18.581 | 11 |
| 28 | Hg 65 | −0.0088 0.0126 −0.0128 | 3.07 | 16.136 | 11 |
| 29 | Hg 65 | −0.0158 −0.0022 0.0121 | 0.96 | 4.252 | 11 |
| 30 | Hg 65 | −0.0072 −0.0186 −0.0000 | 2.15 | 10.424 | 11 |

## The run that the report quotes

```
DAV:   5    -0.147148161540E+04   -0.26842E-02   -0.27313E-02 13800   0.698E-01    0.590E-01
DAV:   6    -0.147147984617E+04    0.17692E-02   -0.73326E-03 14112   0.467E-01    0.343E-01
DAV:   7    -0.147147971802E+04    0.12814E-03   -0.27828E-03 14104   0.234E-01    0.149E-01
DAV:   8    -0.147147974777E+04   -0.29743E-04   -0.44288E-04 13520   0.824E-02    0.376E-02
DAV:   9    -0.147147976301E+04   -0.15247E-04   -0.10699E-04 11536   0.434E-02    0.408E-02
DAV:  10    -0.147147975924E+04    0.37745E-05   -0.29616E-05  9312   0.366E-02    0.199E-02
DAV:  11    -0.147147976020E+04   -0.96744E-06   -0.55702E-06  5944   0.148E-02
   1 F= -.14714798E+04 E0= -.14714798E+04  d E =-.344918E-13
```

```
  FREE ENERGIE OF THE ION-ELECTRON SYSTEM (eV)
  ---------------------------------------------------
  free  energy   TOTEN  =     -1471.47976020 eV

  energy  without entropy=    -1471.47976020  energy(sigma->0) =    -1471.47976020
 POSITION                                       TOTAL-FORCE (eV/Angst)
 -----------------------------------------------------------------------------------
      8.83571      1.15544     -0.86907        -0.029779     -0.010613      0.054805
     12.56809      1.16191     -0.86761         0.001153      0.010228     -0.034476
      7.83754     -0.00658      5.59331        -0.004966     -0.000386     -0.002559
      7.12905      6.37232     -0.86767        -0.003775      0.000158      0.001892
     10.86143      6.37879     -0.86621        -0.002939      0.000366     -0.000636
     14.59381      6.38526     -0.86475        -0.003297     -0.001862     -0.002735
      5.81182     -5.22994      5.59045        -0.001791     -0.000935      0.001046
      5.10333      1.14897     -0.87053        -0.007631     -0.002651      0.007690
     10.75113      1.34580     -2.90110         0.386090     -0.012227     -0.070710
      6.03638      0.17951      3.54776        -0.047288      0.015306      0.013200
      9.76876      0.18598      3.54922        -0.006085      0.005368      0.004878
      9.06028      6.56488     -2.91176         0.000496      0.005443      0.002833
     12.79265      6.57135     -2.91030         0.003178     -0.000111      0.000528
      8.06210      5.40286      3.55062         0.000454      0.003847      0.002328
      7.74304     -5.03738      3.54636        -0.007884      0.003189      0.002370
      7.03456      1.34153     -2.91462        -0.060694     -0.016073     -0.008822
      8.87906      2.82710     -4.37518        -0.003797      0.014031     -0.016176
      4.14851      1.65861      2.08573        -0.023461     -0.028302      0.021984
      7.88088      1.66508      2.08720        -0.006135     -0.001024      0.006054
     11.61326      1.67155      2.08866        -0.001948      0.000115      0.000060
     10.90478      8.05045     -4.37232        -0.003919     -0.004632     -0.003698
      6.17423      6.88196      2.08859        -0.000421      0.008599      0.001184
      5.85516     -3.55828      2.08433        -0.004282      0.006000      0.001623
      9.58754     -3.55181      2.08580        -0.005540      0.003219     -0.001610
      7.18647      5.06326     -3.54051        -0.004631     -0.000722     -0.003265
     10.91885      5.06973     -3.53905         0.007868     -0.005027     -0.004130
      6.18830      3.90124      2.92187        -0.005787     -0.006163     -0.002448
      9.92068      3.90771      2.92333        -0.004761     -0.002826     -0.001273
      9.21219     10.28661     -3.53765        -0.011742     -0.006987     -0.003830
      8.89313     -0.15363     -3.54191        -0.032379     -0.047546     -0.031552
      4.16258     -1.32212      2.91901        -0.049261      0.050305      0.013001
      7.89496     -1.31565      2.92047        -0.014017     -0.000633     -0.001358
      9.11770      5.25582     -5.58460         0.003256      0.005459     -0.007488
      4.38715      4.08733      0.87632         0.002170     -0.001895      0.002767
      8.11952      4.09380      0.87778         0.002106      0.001958      0.004698
     11.85190      4.10027      0.87924         0.004794      0.001042     -0.000761
     11.14342     10.47917     -5.58174         0.001252      0.000930     -0.010838
      2.36143     -1.13603      0.87346         0.006923      0.005445      0.010148
      6.09380     -1.12956      0.87492         0.000926     -0.000908      0.008669
      9.82618     -1.12309      0.87638         0.003670     -0.002874      0.004443
      9.07435      3.58416     -2.07849        -0.000849      0.031321      0.003808
     12.80673      3.59063     -2.07702        -0.000016     -0.022260     -0.007615
      8.07618      2.42214      4.38389         0.001613     -0.004085      0.001281
      7.36769      8.80104     -2.07709         0.002413     -0.001264      0.002811
     11.10007      8.80751     -2.07563         0.000518     -0.005191      0.000227
     10.78101     -1.63273     -2.07989         0.007181     -0.004895     -0.002001
      6.05046     -2.80122      4.38103         0.001551      0.002821     -0.001499
      5.34197      3.57769     -2.07995         0.000588      0.003040      0.001772
      9.06285      4.70593     -3.81282        -0.009712     -0.014902      0.011940
      4.33230      3.53744      2.64810        -0.006818      0.020092     -0.001247
      8.06468      3.54391      2.64956         0.000021      0.000586     -0.007127
     11.79706      3.55038      2.65102         0.001895      0.000767     -0.002285
     11.08857      9.92928     -3.80995         0.008738      0.015365      0.011639
      2.30658     -1.68592      2.64524        -0.065411     -0.002802      0.017896
      6.03896     -1.67945      2.64670         0.015979     -0.010468     -0.009976
      9.77134     -1.67298      2.64816         0.004152     -0.004011     -0.004931
      8.89055      1.70533     -2.64085        -0.058344      0.026486      0.032928
     12.62293      1.71180     -2.63939        -0.057930     -0.020694      0.011719
      7.89238      0.54331      3.82152         0.027594      0.004911      0.000331
      7.18389      6.92221     -2.63945         0.008534     -0.000885     -0.002537
     10.91627      6.92868     -2.63799         0.001256      0.004061      0.003733
     14.64865      6.93515     -2.63653         0.004138      0.001593      0.006612
      5.86666     -4.68005      3.81866         0.009405     -0.004749     -0.000797
      5.15817      1.69886     -2.64232         0.031553     -0.004536     -0.005210
      2.74865      1.30161      0.63905        -0.001268      0.004675     -0.013760
      6.48103      1.30808      0.64051         0.013484      0.006019     -0.015090
     10.21341      1.31455      0.64197        -0.004163      0.004609     -0.018156
     13.94579      1.32102      0.64343         0.008757      0.002898      0.001516
      4.77437      6.52496      0.64191         0.004428      0.005594     -0.005820
      8.50675      6.53143      0.64337         0.005772      0.002931     -0.009255
     12.23913      6.53790      0.64483         0.006429      0.004822     -0.006320
     11.92007     -3.90234      0.64057         0.007068      0.004201     -0.001054
      6.74182      3.93469     -0.63326        -0.001679     -0.006823      0.002688
     10.47420      3.94116     -0.63180        -0.014521     -0.008586      0.003414
     14.20658      3.94763     -0.63034        -0.000816     -0.001421      0.014431
      5.03517      9.15157     -0.63186        -0.007085     -0.002382      0.005824
      4.71610     -1.28867     -0.63612        -0.004332     -0.003523      0.002459
      8.44848     -1.28220     -0.63466        -0.003655      0.003112      0.003675
     12.18086     -1.27573     -0.63320        -0.008227     -0.008859      0.009445
      3.00945      3.92822     -0.63472        -0.004369     -0.004179      0.006688
 -----------------------------------------------------------------------------------
    total drift:                               -0.000445     -0.000064      0.000483
```

## Frequencies at the wave vectors that the supercell holds, in THz

(0.125, 0.375, 0.250): 1.32 1.66 2.18 2.64 2.75 3.05 3.62 4.81 5.06 5.44 6.74 7.16 7.65 8.04 8.15 8.94 10.24 10.83 11.09 11.45 12.84 13.63 13.77 14.20 16.69 16.89 19.22 19.36 21.47 22.26

(0.250, −0.250, 0.500): 1.35 1.57 1.76 2.06 2.90 3.17 3.98 4.48 5.67 6.58 7.24 7.52 8.05 8.67 8.81 9.18 10.18 10.42 10.80 12.03 12.88 13.79 14.08 14.60 16.40 16.79 19.02 20.19 22.50 23.45

(0.500, 0.500, 0.000): 1.59 1.62 2.12 2.84 3.05 3.24 5.02 5.12 5.79 6.94 7.57 8.19 8.41 8.77 9.46 10.42 10.51 10.89 11.78 11.78 13.50 13.75 14.10 14.53 16.55 16.66 18.98 19.36 23.48 23.92

(−0.375, −0.125, 0.250): 1.69 1.89 2.05 2.73 2.85 3.08 4.90 5.24 6.06 6.28 7.14 7.66 7.82 9.22 9.79 10.11 10.82 11.69 12.14 12.37 12.86 12.97 13.91 14.33 16.53 17.63 18.11 19.36 23.25 23.79

Further known sources of error: the phonons' missing dipole–dipole term.
